# Phonons of S31 in DFT: Sr5Ge2Cl2

Calculated with VASP (r²SCAN+rVV10) and phonopy.

## The displacements

| Run | Atom | Displacement (Å) | Energy above the undisplaced cell (meV) | Restoring force over displacement (eV/Å²) | Electronic steps |
| --- | --- | --- | --- | --- | --- |
| 1 | Cl 1 | 0.0200 0.0000 0.0000 | 0.45 | 2.197 | 12 |
| 2 | Cl 1 | 0.0000 0.0200 0.0000 | 0.20 | 2.869 | 10 |
| 3 | Cl 1 | 0.0000 0.0000 0.0200 | 0.21 | 1.448 | 12 |
| 4 | Cl 5 | 0.0200 0.0000 0.0000 | 0.38 | 2.254 | 12 |
| 5 | Cl 5 | 0.0000 0.0200 0.0000 | 1.15 | 2.846 | 11 |
| 6 | Cl 5 | 0.0000 0.0000 0.0200 | 0.50 | 1.461 | 11 |
| 7 | Ge 9 | 0.0200 0.0000 0.0000 | 0.81 | 4.449 | 12 |
| 8 | Ge 9 | 0.0000 0.0200 0.0000 | 1.26 | 4.493 | 11 |
| 9 | Ge 9 | 0.0000 0.0000 0.0200 | 1.04 | 3.422 | 12 |
| 10 | Ge 13 | 0.0200 0.0000 0.0000 | 0.98 | 5.186 | 12 |
| 11 | Ge 13 | 0.0000 0.0200 0.0000 | 1.03 | 4.896 | 12 |
| 12 | Ge 13 | 0.0000 0.0000 0.0200 | 0.95 | 2.330 | 12 |
| 13 | Sr 17 | 0.0200 0.0000 0.0000 | 0.67 | 2.917 | 11 |
| 14 | Sr 17 | 0.0000 0.0200 0.0000 | 0.72 | 3.536 | 10 |
| 15 | Sr 17 | 0.0000 0.0000 0.0200 | 1.03 | 4.458 | 10 |
| 16 | Sr 21 | 0.0200 0.0000 0.0000 | 0.72 | 3.449 | 12 |
| 17 | Sr 21 | 0.0000 0.0200 0.0000 | 1.01 | 4.714 | 11 |
| 18 | Sr 21 | 0.0000 0.0000 0.0200 | 0.63 | 3.261 | 12 |
| 19 | Sr 25 | 0.0200 0.0000 0.0000 | 1.11 | 4.461 | 10 |
| 20 | Sr 25 | 0.0000 0.0200 0.0000 | 0.61 | 2.795 | 11 |
| 21 | Sr 25 | 0.0000 0.0000 0.0200 | 0.65 | 3.223 | 11 |
| 22 | Sr 29 | 0.0200 0.0000 0.0000 | 0.66 | 2.920 | 12 |
| 23 | Sr 29 | 0.0000 0.0200 0.0000 | 1.41 | 4.930 | 12 |
| 24 | Sr 29 | 0.0000 0.0000 0.0200 | 0.17 | 2.821 | 12 |
| 25 | Sr 33 | 0.0200 0.0000 0.0000 | 0.89 | 5.157 | 10 |
| 26 | Sr 33 | 0.0000 0.0200 0.0000 | 0.88 | 3.082 | 12 |
| 27 | Sr 33 | 0.0000 0.0000 0.0200 | 0.65 | 3.462 | 10 |
| 28 | Cl 1 | −0.0200 0.0000 0.0000 | 0.52 | 2.220 | 11 |
| 29 | Cl 1 | 0.0000 −0.0200 0.0000 | 1.01 | 2.769 | 12 |
| 30 | Cl 1 | 0.0000 0.0000 −0.0200 | 0.46 | 1.490 | 11 |
| 31 | Cl 5 | −0.0200 0.0000 0.0000 | 0.61 | 2.233 | 12 |
| 32 | Cl 5 | 0.0000 −0.0200 0.0000 | 0.09 | 2.987 | 11 |
| 33 | Cl 5 | 0.0000 0.0000 −0.0200 | 0.18 | 1.492 | 11 |
| 34 | Ge 9 | −0.0200 0.0000 0.0000 | 1.27 | 5.393 | 12 |
| 35 | Ge 9 | 0.0000 −0.0200 0.0000 | 0.59 | 4.407 | 12 |
| 36 | Ge 9 | 0.0000 0.0000 −0.0200 | 0.71 | 4.646 | 11 |
| 37 | Ge 13 | −0.0200 0.0000 0.0000 | 1.08 | 4.807 | 11 |
| 38 | Ge 13 | 0.0000 −0.0200 0.0000 | 1.03 | 4.693 | 12 |
| 39 | Ge 13 | 0.0000 0.0000 −0.0200 | 0.22 | 3.243 | 11 |
| 40 | Sr 17 | −0.0200 0.0000 0.0000 | 0.59 | 2.918 | 12 |
| 41 | Sr 17 | 0.0000 −0.0200 0.0000 | 0.79 | 3.546 | 11 |
| 42 | Sr 17 | 0.0000 0.0000 −0.0200 | 0.83 | 4.449 | 12 |
| 43 | Sr 21 | −0.0200 0.0000 0.0000 | 0.75 | 3.462 | 12 |
| 44 | Sr 21 | 0.0000 −0.0200 0.0000 | 0.97 | 4.729 | 11 |
| 45 | Sr 21 | 0.0000 0.0000 −0.0200 | 0.77 | 3.288 | 11 |
| 46 | Sr 25 | −0.0200 0.0000 0.0000 | 0.76 | 4.471 | 12 |
| 47 | Sr 25 | 0.0000 −0.0200 0.0000 | 0.59 | 2.798 | 10 |
| 48 | Sr 25 | 0.0000 0.0000 −0.0200 | 0.73 | 3.198 | 12 |
| 49 | Sr 29 | −0.0200 0.0000 0.0000 | 0.59 | 2.933 | 9 |
| 50 | Sr 29 | 0.0000 −0.0200 0.0000 | 0.66 | 4.988 | 12 |
| 51 | Sr 29 | 0.0000 0.0000 −0.0200 | 1.04 | 2.827 | 11 |
| 52 | Sr 33 | −0.0200 0.0000 0.0000 | 1.28 | 5.217 | 9 |
| 53 | Sr 33 | 0.0000 −0.0200 0.0000 | 0.45 | 3.123 | 12 |
| 54 | Sr 33 | 0.0000 0.0000 −0.0200 | 0.81 | 3.462 | 11 |

## The run that the report quotes

```
DAV:   6    -0.594223904318E+03    0.82617E-04   -0.93582E-04  5216   0.107E-01    0.654E-01
DAV:   7    -0.594223753624E+03    0.15069E-03   -0.56962E-04  4960   0.124E-01    0.102E-01
DAV:   8    -0.594223733661E+03    0.19963E-04   -0.45832E-05  5184   0.202E-02    0.104E-01
DAV:   9    -0.594223723964E+03    0.96970E-05   -0.40190E-06  3024   0.652E-03    0.579E-02
DAV:  10    -0.594223726444E+03   -0.24805E-05   -0.13647E-06  2504   0.622E-03    0.519E-03
DAV:  11    -0.594223724362E+03    0.20818E-05   -0.48578E-07  2244   0.388E-03    0.747E-03
DAV:  12    -0.594223724592E+03   -0.22940E-06   -0.35014E-07  2240   0.405E-03
   1 F= -.59422372E+03 E0= -.59422372E+03  d E =-.658059E-21
```

```
  FREE ENERGIE OF THE ION-ELECTRON SYSTEM (eV)
  ---------------------------------------------------
  free  energy   TOTEN  =      -594.22372459 eV

  energy  without entropy=     -594.22372459  energy(sigma->0) =     -594.22372459
 POSITION                                       TOTAL-FORCE (eV/Angst)
 -----------------------------------------------------------------------------------
      1.17620      0.57643     11.22882         0.001150      0.020980      0.004306
      7.76685      5.12274      8.91731        -0.001652      0.022262     -0.005677
      3.29533      8.51617      4.51344        -0.004612     -0.020280      0.006174
      5.64773      3.96987      2.20193         0.001087     -0.020735     -0.006236
      7.01557      2.58407     12.22561         0.005051     -0.027024     -0.007768
      6.39901      6.50853      5.51023        -0.006553      0.025615     -0.008513
      2.54404      1.96223      1.20514         0.005478      0.027284      0.008646
      1.92749      7.13037      7.92052        -0.008606     -0.023638      0.006146
      8.76074      1.48901      7.18305         0.115647     -0.013560     -0.011647
      4.63384      7.60359      0.46767        -0.008437      0.015941     -0.011945
      4.30921      3.05729      6.24770        -0.005534      0.016889      0.012712
      0.16232      6.03532     12.96308        -0.008178     -0.016443      0.012853
      3.63885      3.97688     10.48430         0.000336      0.000319     -0.023348
      0.83268      5.11573      3.76892        -0.004060     -0.001561     -0.020716
      8.11038      0.56942      2.94645         0.005101     -0.001190      0.020980
      5.30421      8.52318      9.66183        -0.010704     -0.000707      0.024383
      8.60914      3.31813      1.39778        -0.003095      0.001021     -0.005610
      4.80544      5.77448      8.11315         0.003430     -0.000330     -0.005098
      4.13761      1.22817     12.03297        -0.001756     -0.002120      0.005133
      0.33392      7.86443      5.31760        -0.002122      0.001766      0.004524
      7.16544      6.63872      2.27909        -0.000547     -0.001405      0.003844
      6.24914      2.45388      8.99447        -0.012206      0.004186      0.010862
      2.69392      7.00019     11.15166         0.000328      0.001703     -0.002997
      1.77761      2.09242      4.43628        -0.004734     -0.001107     -0.004899
      2.78429      1.13149      8.43779        -0.026618      0.000711     -0.002643
      1.68723      7.96111      1.72241         0.008265      0.001327      0.002366
      7.25582      3.41481      4.99296        -0.016991      0.003978     -0.005680
      6.15876      5.67779     11.70834         0.008545     -0.000849     -0.002864
      3.07715      4.82444      0.51813        -0.001841     -0.019719      0.022152
      1.39437      4.26817      7.23351        -0.007057      0.010853      0.021668
      7.54868      8.81447     12.91262        -0.002064      0.019955     -0.022193
      5.86590      0.27813      6.19724        -0.008300     -0.023372     -0.022806
      8.30611      8.16014      9.20494         0.003713     -0.012354      0.006221
      5.10847      0.93246      2.48956        -0.009987      0.011390      0.004061
      3.83458      5.47877      4.22581         0.010380      0.010818     -0.004148
      0.63694      3.61384     10.94119        -0.012857     -0.010600     -0.002241
 -----------------------------------------------------------------------------------
    total drift:                                0.013766     -0.000333     -0.000716
```

## Frequencies at the wave vectors that the supercell holds, in THz

Further known sources of error: the phonons' missing dipole–dipole term.
